# Charges and bonding: FeCuNiO3, polymorph S252

The nominal charges in FeCuNiO3 are Fe +2, Cu +2, Ni +2 and O -2.

Charges and bonding of FeCuNiO3 in polymorph S252
Structure: S252 (P1), 48 atoms
Spins: collinear, with opposed sublattices, the lowest order found in this cell; U − J: Fe 2.8 eV, Ni 2.4 eV, as calculated in VASP for this composition, chosen within the range tried to match HSE06's moment
No gap as relaxed, with no U and the relaxation's own spin order: S252 (P1)
Method: Bader basins of the density in r²SCAN+U with rVV10, by critic2

Bader charges (e) and basin volumes (Å³), as each element's mean (± is the change with lighter settings and to HSE06, and at least 0.01)
Fe: +1.89 ± 0.01, nominal charge +2, volume 7.5, sites from +1.86 to +1.91
Cu: +0.61 ± 0.01, nominal charge +2, volume 13.9, sites from +0.60 to +0.64
Ni: +1.30 ± 0.01, nominal charge +2, volume 8.4, sites from +1.29 to +1.31
O: -1.26 ± 0.01, nominal charge -2, volume 10.9, sites from -1.33 to -1.20
Nominal charges are assumed with the formula, for every polymorph alike, and need not be this structure's oxidation states

Hirshfeld charges (e), as each element's mean
Fe +0.47, Cu +0.21, Ni +0.24, O -0.31

Least density on the line between neighbours (e/Å³), as a mean, with their mean distance and the ELF there
Cu–O: 0.82 at 1.83 Å, ELF 0.24
Fe–O: 0.56 at 2.04 Å, ELF 0.21
Ni–O: 0.44 at 2.08 Å, ELF 0.12
Cu–Cu: 0.23 at 2.59 Å, ELF 0.20
Ni–Ni: 0.13 at 2.98 Å, ELF 0.07

Range of the smooth density's electrostatic energy at the nuclei, among each element's sites (eV; not core levels: no exchange, correlation or one-centre terms)
Fe 0.28, Cu 0.26, Ni 0.41, O 0.56

Moments of 0.1 μB or more, in spheres (radii O 0.82 Å, Fe 0.88 Å, Ni 0.90 Å; the spin outside is missed, so projected moments can be larger)
Fe +3.93, +3.96, -3.91, +3.96, -3.93, -3.97, +3.93, -3.97; Ni +1.65, +1.66, -1.65, -1.66, -1.65, -1.66, +1.65, +1.66; O +0.17, +0.27, -0.26, -0.17, +0.26, -0.26, -0.17, -0.26, +0.26, +0.17, -0.26, +0.26

Wall time and hardware
r²SCAN+rVV10+U, self-consistent (for the charges), in VASP at 600 eV, 48 atoms of S252 (P1), 39 k-points, 296 bands: 12277 s on 16 CPU cores (AMD EPYC)
r²SCAN+rVV10+U, ELF of converged orbitals (for the charges), in VASP at 600 eV, 48 atoms of S252 (P1), 39 k-points, 296 bands: 80 s on 16 CPU cores (AMD EPYC)
r²SCAN+U, self-consistent (for the charges' error bars), in VASP at 500 eV, 48 atoms of S252 (P1), 4 k-points, 296 bands: 913 s on 16 CPU cores (AMD EPYC)
HSE06, self-consistent from converged r²SCAN+U orbitals (for the charges' error bars), in VASP at 500 eV, 48 atoms of S252 (P1), 4 k-points, 288 bands: 11791 s on 16 CPU cores (AMD EPYC)
Bader basins in critic2, 48 atoms of S252 (P1), grid 50×90×540: 12.5 s with 16 CPU threads (AMD EPYC)
Hirshfeld charges in critic2, 48 atoms of S252 (P1), grid 50×90×540: 24.0 s with 16 CPU threads (AMD EPYC)
